# A pull to the peak of the stress for F1-1: K3RbV8Ag3AuO24

Its self-consistent runs, the preliminary ones and those for corrections included. Energies and band edges depend on the cutoff and k-points, and different programs and functionals share no zero. A gap that is reported also takes in k-points off these meshes
| Program | Functional | Cutoff (eV) | Cell | Å³/atom | k-points | Energy (eV) | Band edges on its mesh (eV) | Pressure (GPa) | Largest force (eV/Å) |
| --- | --- | --- | --- | --- | --- | --- | --- | --- | --- |
| Our DFT code | r2scan+rvv10 | 500 | Rb1K3Ag3Au1V8O24 | 14.834 | 7 | −80862.48942 | 5.9880 7.9935 | −0.000 | 0.0032 |
| Our DFT code | r2scan+rvv10 | 500 | Rb1K3Ag3Au1V8O24 | 14.834 | 23 | −80862.48934 | 5.9899 7.9935 | 0.000 | 0.0032 |
| Our DFT code | r2scan+rvv10 | 500 | Rb1K3Ag3Au1V8O24 | 14.899 | 12 | −80862.47526 | 5.9501 7.9603 | −0.255 | 0.0015 |
| Our DFT code | r2scan+rvv10 | 500 | Rb1K3Ag3Au1V8O24 | 15.111 | 12 | −80862.45743 | 5.7317 7.7846 | −0.814 | 0.0018 |
| Our DFT code | r2scan+rvv10 | 500 | Rb1K3Ag3Au1V8O24 | 14.893 | 12 | −80862.47026 | 5.9574 7.9622 | −0.276 | 0.0006 |
| Our DFT code | r2scan+rvv10 | 500 | Rb1K3Ag3Au1V8O24 | 14.898 | 12 | −80862.47516 | 5.9244 7.9632 | −0.218 | 0.0015 |
| Our DFT code | r2scan+rvv10 | 500 | Rb1K3Ag3Au1V8O24 | 14.898 | 12 | −80862.47656 | 5.9370 7.9617 | −0.234 | 0.0018 |
| Our DFT code | r2scan+rvv10 | 500 | Rb1K3Ag3Au1V8O24 | 15.079 | 12 | −80862.28679 | 5.7997 7.8426 | −0.933 | 0.0007 |
| Our DFT code | r2scan+rvv10 | 500 | Rb1K3Ag3Au1V8O24 | 15.079 | 12 | −80862.28700 | 5.7960 7.8422 | −0.931 | 0.0010 |
| Our DFT code | r2scan+rvv10 | 500 | Rb1K3Ag3Au1V8O24 | 15.295 | 12 | −80861.69573 | 5.6312 7.6864 | −1.885 | 0.0007 |
| Our DFT code | r2scan+rvv10 | 500 | Rb1K3Ag3Au1V8O24 | 15.286 | 12 | −80861.69859 | 5.6313 7.6946 | −1.847 | 0.0007 |
| Our DFT code | r2scan+rvv10 | 500 | Rb1K3Ag3Au1V8O24 | 15.459 | 12 | −80860.76652 | 5.4955 7.5448 | −2.841 | 0.0038 |
| Our DFT code | r2scan+rvv10 | 500 | Rb1K3Ag3Au1V8O24 | 15.403 | 12 | −80860.78697 | 5.5378 7.5890 | −2.702 | 0.0036 |
| Our DFT code | r2scan+rvv10 | 500 | Rb1K3Ag3Au1V8O24 | 15.341 | 12 | −80860.79405 | 5.5911 7.6384 | −2.549 | 0.0045 |
| Our DFT code | r2scan+rvv10 | 500 | Rb1K3Ag3Au1V8O24 | 15.333 | 12 | −80860.19470 | 5.5626 7.6521 | −2.976 | 0.0065 |
| Our DFT code | r2scan+rvv10 | 500 | Rb1K3Ag3Au1V8O24 | 15.114 | 12 | −80860.39265 | 5.7722 7.8323 | −2.095 | 0.0035 |
| Our DFT code | r2scan+rvv10 | 500 | Rb1K3Ag3Au1V8O24 | 14.953 | 12 | −80860.45315 | 6.0099 7.9827 | −1.129 | 0.0081 |
| Our DFT code | r2scan+rvv10 | 500 | Rb1K3Ag3Au1V8O24 | 14.917 | 12 | −80860.46623 | 6.0445 8.0040 | −0.816 | 0.0097 |
| Our DFT code | r2scan+rvv10 | 500 | Rb1K3Ag3Au1V8O24 | 14.945 | 12 | −80860.47392 | 6.0109 7.9851 | −0.990 | 0.0070 |
| Our DFT code | r2scan+rvv10 | 500 | Rb1K3Ag3Au1V8O24 | 15.322 | 12 | −80861.27706 | 5.5990 7.6601 | −2.182 | 0.0109 |
| Our DFT code | r2scan+rvv10 | 500 | Rb1K3Ag3Au1V8O24 | 15.341 | 12 | −80861.27701 | 5.5836 7.6453 | −2.230 | 0.0047 |
| Our DFT code | r2scan+rvv10 | 500 | Rb1K3Ag3Au1V8O24 | 15.345 | 12 | −80860.38593 | 5.5572 7.6477 | −2.778 | 0.0067 |
| Our DFT code | r2scan+rvv10 | 500 | Rb1K3Ag3Au1V8O24 | 15.132 | 12 | −80860.62059 | 5.7409 7.8056 | −2.041 | 0.0093 |
| Our DFT code | r2scan+rvv10 | 500 | Rb1K3Ag3Au1V8O24 | 14.859 | 12 | −80860.68245 | 5.9968 8.0312 | −0.948 | 0.0036 |
| Our DFT code | r2scan+rvv10 | 500 | Rb1K3Ag3Au1V8O24 | 14.931 | 12 | −80860.68339 | 5.9301 7.9727 | −1.183 | 0.0061 |
| Our DFT code | r2scan+rvv10 | 500 | Rb1K3Ag3Au1V8O24 | 15.344 | 12 | −80861.04112 | 5.5842 7.6390 | −2.386 | 0.0035 |
| Our DFT code | r2scan+rvv10 | 500 | Rb1K3Ag3Au1V8O24 | 15.357 | 12 | −80861.04078 | 5.5733 7.6291 | −2.411 | 0.0061 |
| Our DFT code | r2scan+rvv10 | 500 | Rb1K3Ag3Au1V8O24 | 15.334 | 12 | −80860.54384 | 5.6019 7.6465 | −2.718 | 0.0019 |
| Our DFT code | r2scan+rvv10 | 500 | Rb1K3Ag3Au1V8O24 | 15.254 | 12 | −80860.55269 | 5.6734 7.7137 | −2.509 | 0.0093 |
| Our DFT code | r2scan+rvv10 | 500 | Rb1K3Ag3Au1V8O24 | 15.159 | 12 | −80860.66152 | 5.7331 7.7919 | −2.059 | 0.0060 |
| Our DFT code | r2scan+rvv10 | 500 | Rb1K3Ag3Au1V8O24 | 14.892 | 12 | −80860.78854 | 5.9626 7.9947 | −1.048 | 0.0091 |
| Our DFT code | r2scan+rvv10 | 500 | Rb1K3Ag3Au1V8O24 | 14.893 | 12 | −80860.79677 | 5.9363 7.9912 | −1.057 | 0.0041 |
| Our DFT code | r2scan+rvv10 | 500 | Rb1K3Ag3Au1V8O24 | 14.897 | 12 | −80860.79615 | 5.9366 7.9889 | −1.079 | 0.0090 |
